# Adsorption by DFT for F1-1: Sc2SnI8

Its self-consistent runs, the preliminary ones and those for corrections included. Energies and band edges depend on the cutoff and k-points, and different programs and functionals share no zero. A gap that is reported also takes in k-points off these meshes
| Program | Functional | Cutoff (eV) | Cell | Å³/atom | k-points | Energy (eV) | Band edges on its mesh (eV) | Pressure (GPa) | Largest force (eV/Å) |
| --- | --- | --- | --- | --- | --- | --- | --- | --- | --- |
| Our DFT code | r2scan+rvv10 | 500 | Sc4Sn2I16 | 39.310 | 7 | −141073.82599 | 5.0573 7.0367 | −0.144 | 0.0240 |
| Our DFT code | r2scan+rvv10 | 500 | Sc4Sn2I16 | 38.980 | 7 | −141073.82930 | 5.1714 7.1341 | −0.000 | 0.0018 |
| Our DFT code | r2scan+rvv10 | 500 | Sc4Sn2I16 | 38.980 | 31 | −141073.82875 | 5.2318 7.1225 | 0.000 | 0.0019 |
| Our DFT code | r2scan+rvv10 | 500 | I16Sn2Sc4 | 70.796 | 4 | −141072.64633 | 0.0362 2.3586 | −0.025 | 0.0210 |
| Our DFT code | r2scan+rvv10 | 500 | I16Sn2Sc4O1 | 67.717 | 4 | −141639.29222 | 0.1617 1.8886 | −0.106 | 0.2599 |
| Our DFT code | r2scan+rvv10 (spin) | 500 | I16Sn2Sc4O1 | 67.717 | 4 | −141639.29222 | 0.1618 1.8886 | −0.106 | 0.2599 |
| Our DFT code | r2scan+rvv10 | 500 | I16Sn2Sc4O1 | 67.717 | 4 | −141639.16995 | 0.0675 1.7153 | −0.016 | 0.2465 |
| Our DFT code | r2scan+rvv10 (spin) | 500 | I16Sn2Sc4O1 | 67.717 | 4 | −141639.16995 | 0.0676 1.7153 | −0.016 | 0.2466 |
| Our DFT code | r2scan+rvv10 | 500 | I16Sn2Sc4O1 | 67.717 | 4 | −141638.94713 | 0.1436 2.4579 | −0.044 | 0.1783 |
| Our DFT code | r2scan+rvv10 (spin) | 500 | I16Sn2Sc4O1 | 67.717 | 4 | −141638.94713 | 0.1436 2.4579 | −0.044 | 0.1783 |
| Our DFT code | r2scan+rvv10 | 500 | I16Sn2Sc4O1 | 67.717 | 4 | −141638.31878 | 0.0210 2.1625 | −0.059 | 0.2905 |
| Our DFT code | r2scan+rvv10 (spin) | 500 | I16Sn2Sc4O1 | 67.717 | 4 | −141638.31878 | 0.0210 2.1625 | −0.059 | 0.2905 |
| Our DFT code | r2scan+rvv10 | 500 | I16Sn2Sc4O1 | 67.717 | 4 | −141639.31765 | 0.1579 1.9421 | −0.045 | 0.2257 |
| Our DFT code | r2scan+rvv10 | 500 | I16Sn2Sc4O1 | 67.717 | 4 | −141639.19141 | 0.0483 1.8328 | 0.017 | 0.1956 |
| Our DFT code | r2scan+rvv10 | 500 | I16Sn2Sc4O1 | 67.717 | 4 | −141638.97706 | 0.1439 2.5332 | −0.009 | 0.1599 |
| Our DFT code | r2scan+rvv10 | 500 | I16Sn2Sc4O1 | 67.717 | 4 | −141638.33459 | 0.0355 2.2019 | −0.042 | 0.1307 |
| Our DFT code | r2scan+rvv10 | 500 | I16Sn2Sc4O1 | 67.717 | 10 | −141639.33284 | 0.1574 1.9400 | −0.051 | 0.2253 |
| Our DFT code | r2scan+rvv10 | 500 | I16Sn2Sc4 | 70.796 | 10 | −141072.64976 | 0.0364 2.3202 | −0.028 | 0.0201 |
| Our DFT code | r2scan+rvv10 | 500 | I16Sn2Sc4 | 70.796 | 4 | −141072.63639 | 0.0398 2.3636 | −0.007 | 0.0577 |
| Our DFT code | r2scan+rvv10 | 500 | I16Sn2Sc4 | 70.796 | 4 | −141072.63747 | 0.0364 2.3589 | −0.024 | 0.0210 |
| Our DFT code | r2scan+rvv10 (spin) | 500 | O1 | 1950.000 | 1 | −562.78598 | −7.8104 −5.3758 | 0.000 | 0.0000 |
| Our DFT code | r2scan+rvv10 (spin) | 500 | I16Sn2Sc4O1H1 | 64.896 | 4 | −141655.72696 | 0.6532 1.1339 | −0.015 | 0.2672 |
| Our DFT code | r2scan+rvv10 (spin) | 500 | I16Sn2Sc4O1H1 | 64.896 | 4 | −141655.70073 | 0.5996 1.0673 | −0.006 | 0.3695 |
| Our DFT code | r2scan+rvv10 (spin) | 500 | I16Sn2Sc4O1H1 | 64.896 | 4 | −141655.75973 | 0.6234 1.1121 | −0.044 | 0.0721 |
| Our DFT code | r2scan+rvv10 (spin) | 500 | I16Sn2Sc4O1H1 | 64.896 | 4 | −141655.73669 | 0.5606 1.0664 | −0.029 | 0.0803 |
| Our DFT code | r2scan+rvv10 (spin) | 500 | I16Sn2Sc4O1H1 | 64.896 | 4 | −141656.42996 | 0.4617 0.9208 | −0.141 | 0.2189 |
| Our DFT code | r2scan+rvv10 (spin) | 500 | I16Sn2Sc4O1H1 | 64.896 | 4 | −141656.48673 | 0.5107 0.9763 | −0.115 | 0.0707 |
| Our DFT code | r2scan+rvv10 (spin) | 500 | I16Sn2Sc4O1H1 | 64.896 | 10 | −141655.77154 | 0.6380 1.0967 | −0.048 | 0.0738 |
| Our DFT code | r2scan+rvv10 (spin) | 500 | I16Sn2Sc4O1H1 | 64.896 | 10 | −141655.74766 | 0.5884 1.0385 | −0.033 | 0.0816 |
| Our DFT code | r2scan+rvv10 | 500 | O1H2 | 650.000 | 1 | −599.93122 | −7.5152 −0.2824 | −0.000 | 0.0027 |
| Our DFT code | r2scan+rvv10 | 500 | H2 | 975.000 | 1 | −31.80139 | −10.7587 0.1264 | 0.000 | 0.0089 |
